# Searches of neighbouring compositions: Sc5Sb2H21

DFT here is VASP in r²SCAN+rVV10. “The potential” is a learned interatomic potential.

Sc3Sb2H15, as DFT relaxed it:
P1; a 3.214, b 8.426, c 19.060, α 84.4, β 89.5, γ 90.0
Sc 0.647 0.697 0.366
Sc 0.133 0.806 0.635
Sc 0.637 0.088 0.540
Sc 0.142 0.415 0.462
Sc 0.146 0.031 0.385
Sc 0.634 0.472 0.616
Sb 0.153 0.838 0.234
Sb 0.626 0.664 0.767
Sb 0.130 0.176 0.672
Sb 0.648 0.328 0.329
H 0.097 0.099 0.990
H 0.567 0.398 0.007
H 0.726 0.165 0.128
H 0.180 0.278 0.855
H 0.152 0.030 0.264
H 0.628 0.473 0.737
H 0.212 0.046 0.017
H 0.664 0.466 0.985
H 0.647 0.933 0.351
H 0.132 0.570 0.650
H 0.644 0.786 0.081
H 0.122 0.769 0.951
H 0.633 0.932 0.622
H 0.146 0.571 0.380
H 0.642 0.561 0.460
H 0.137 0.942 0.542
H 0.587 0.222 0.145
H 0.052 0.338 0.872
H 0.635 0.705 0.589
H 0.144 0.799 0.413
H 0.141 0.171 0.479
H 0.638 0.332 0.522
H 0.632 0.737 0.050
H 0.140 0.719 0.921
H 0.171 0.521 0.136
H 0.601 0.982 0.864
H 0.664 0.029 0.831
H 0.091 0.474 0.168
H 0.642 0.998 0.450
H 0.137 0.506 0.551
Sc has 6 or 7 H at 1.93–2.31 Å; Sb has 0 or 1 H at 1.76 Å; H–H contacts of 0.74–0.75 Å.

The relaxation of Sc3Sb2H15 on the coarser k-mesh, printed by the script:
step   energy/eV  volume/Å³  force/(eV/Å)  pressure/GPa  cycles
   1  -296.87617    518.431        0.1231         0.532      13
   2  -296.85864    508.301        0.1263           0.8      12
   3  -296.92217    517.799         0.054         0.056      12
   4  -296.91667     524.45        0.1346        -0.334      13
   5  -296.92125    514.687        0.1111        -0.155      14
   6  -296.92529    518.314        0.0618        -0.236      14
   7  -296.92802    516.873        0.0449        -0.172      13
   8   -296.9287    515.617        0.0198        -0.109      13
   9  -296.92912    512.958        0.0384        -0.101      12
  10  -297.02847    512.958         0.331        -0.033      11
  11   -297.0185    503.574        0.3545         0.247      13
  12  -297.05339    516.241         0.154        -0.256      12
  13   -297.0648    513.557         0.041        -0.078      12
  14  -297.06518    513.633        0.0254        -0.073      22

VASP's OSZICAR for Sc3Sb2H15, on the final 10×4×2 k-mesh:
       N       E                     dE             d eps       ncg     rms          rms(c)
DAV:   1    -0.297139394567E+03   -0.29714E+03   -0.42002E+00 20536   0.160E+01    0.191E+00
DAV:   2    -0.297048753285E+03    0.90641E-01   -0.35153E-01 21376   0.246E+01    0.784E-01
DAV:   3    -0.297059950311E+03   -0.11197E-01   -0.16390E-01 21824   0.300E+00    0.430E-01
DAV:   4    -0.297064011535E+03   -0.40612E-02   -0.21067E-02 21824   0.287E+00    0.188E-01
DAV:   5    -0.297065227452E+03   -0.12159E-02   -0.64076E-03 21824   0.934E-01    0.107E-01
DAV:   6    -0.297065310454E+03   -0.83002E-04   -0.11086E-03 21824   0.475E-01    0.437E-02
DAV:   7    -0.297065300296E+03    0.10158E-04   -0.24328E-04 18032   0.152E-01    0.169E-02
DAV:   8    -0.297065299862E+03    0.43360E-06   -0.37091E-05 13480   0.115E-01
   1 F= -.29706530E+03 E0= -.29706530E+03  d E =-.849408E-06

Sc4SbH15, as DFT relaxed it:
P1; a 5.734, b 6.631, c 10.750, α 85.8, β 86.5, γ 90.0
Sc 0.886 0.981 0.852
Sc 0.255 0.001 0.568
Sc 0.382 0.209 0.843
Sc 0.742 0.246 0.564
Sc 0.881 0.471 0.842
Sc 0.255 0.502 0.564
Sc 0.380 0.697 0.855
Sc 0.739 0.747 0.576
Sb 0.919 0.000 0.336
Sb 0.919 0.563 0.330
H 0.235 0.959 0.763
H 0.753 0.738 0.764
H 0.161 0.027 0.952
H 0.385 0.684 0.078
H 0.287 0.760 0.075
H 0.579 0.997 0.594
H 0.082 0.254 0.526
H 0.921 0.001 0.648
H 0.702 0.196 0.751
H 0.442 0.247 0.470
H 0.216 0.992 0.365
H 0.378 0.247 0.658
H 0.843 0.946 0.065
H 0.778 0.854 0.048
H 0.543 0.953 0.889
H 0.898 0.477 0.648
H 0.548 0.465 0.803
H 0.194 0.518 0.751
H 0.505 0.269 0.166
H 0.375 0.260 0.170
H 0.583 0.498 0.557
H 0.080 0.749 0.570
H 0.039 0.715 0.896
H 0.658 0.621 0.951
H 0.436 0.769 0.476
H 0.218 0.560 0.355
H 0.417 0.727 0.664
H 0.218 0.434 0.937
H 0.052 0.226 0.802
H 0.725 0.222 0.937
Sc has 8 to 11 H at 1.88–2.28 Å; Sb has 1 H at 1.75 Å; H–H contacts of 0.75–0.76 Å.

The relaxation of Sc4SbH15 on the coarser k-mesh, printed by the script:
step   energy/eV  volume/Å³  force/(eV/Å)  pressure/GPa  cycles
   1  -278.43045    408.008        0.3313         0.781      11
   2  -278.44449    415.031        0.2115         0.376      11
   3  -278.46566    410.527         0.114         0.436      10
   4  -278.47923    409.819        0.1175        -0.264      10
   5  -278.48685    410.555        0.0439        -0.138      11
   6  -278.48835    408.014         0.053        -0.106      10
   7  -278.48524    403.095        0.0748         0.026      10
   8  -278.48889    406.208        0.0241        -0.112      10
   9  -278.59634    406.208        0.3069        -0.163      10
  10  -278.59115    400.183        0.3092         0.134      11
  11  -278.61277    406.907         0.027        -0.143      10

VASP's OSZICAR for Sc4SbH15, on the final 4×4×2 k-mesh:
       N       E                     dE             d eps       ncg     rms          rms(c)
DAV:   1    -0.278776629949E+03   -0.27878E+03   -0.42364E+00  8896   0.163E+01    0.212E+00
DAV:   2    -0.278625028838E+03    0.15160E+00   -0.46388E-01  9560   0.775E+00    0.792E-01
DAV:   3    -0.278611260239E+03    0.13769E-01   -0.11810E-01  9576   0.776E+00    0.377E-01
DAV:   4    -0.278613016735E+03   -0.17565E-02   -0.27547E-02  9544   0.355E+00    0.166E-01
DAV:   5    -0.278612683817E+03    0.33292E-03   -0.45253E-03  9440   0.726E-01    0.631E-02
DAV:   6    -0.278612714497E+03   -0.30680E-04   -0.13312E-03  8272   0.718E-01    0.492E-02
DAV:   7    -0.278612757251E+03   -0.42754E-04   -0.25052E-04  8768   0.134E-01    0.206E-02
DAV:   8    -0.278612756237E+03    0.10136E-05   -0.38018E-05  6056   0.186E-01
   1 F= -.27861276E+03 E0= -.27861276E+03  d E =-.718755E-18

H, as DFT relaxed it:
I4/mmm; a 3.259, b 3.259, c 4.377, α 90.0, β 90.0, γ 90.0
H 4e 0.000 0.000 0.915
H–H contacts of 0.74 Å.

The relaxation of H on the coarser k-mesh, printed by the script:
step  energy/eV  volume/Å³  force/(eV/Å)  pressure/GPa  cycles
   1   -6.82099     34.557         0.032         -0.14       6
   2   -6.82119      33.87        0.0397        -0.134       6
   3   -6.82227     30.466        0.0217        -0.165       7
   4   -6.82317     26.447        0.0474        -0.107       7
   5   -6.82291     23.083        0.0153        -0.062       7
   6   -6.82331     23.448         0.062         -0.21       7
   7    -6.8239     23.704        0.0618        -0.221       7
   8   -6.82457     23.998        0.0832        -0.002       7
   9   -6.82453     23.014        0.0887         0.046       7
  10   -6.82455     22.412        0.0557         0.019       7
  11   -6.82479     22.331        0.0731          0.05       7
  12    -6.8253       22.6         0.022        -0.061       7
  13   -6.82558     22.986        0.0353        -0.061       7
  14   -6.82573     23.313        0.0418        -0.207       7
  15   -6.82569     23.245        0.0017        -0.133       7

VASP's OSZICAR for H, on the final 13×13×14 k-mesh:
       N       E                     dE             d eps       ncg     rms          rms(c)
DAV:   1    -0.682544069480E+01   -0.68254E+01   -0.38290E-02 18104   0.843E-01    0.783E-02
DAV:   2    -0.682555793001E+01   -0.11724E-03   -0.34607E-04 23494   0.702E-02    0.542E-02
DAV:   3    -0.682563457617E+01   -0.76646E-04   -0.16135E-04 18746   0.566E-02    0.111E-02
DAV:   4    -0.682563141977E+01    0.31564E-05   -0.13523E-05 18722   0.160E-02    0.620E-03
DAV:   5    -0.682563336910E+01   -0.19493E-05   -0.34270E-06 20312   0.896E-03    0.998E-04
DAV:   6    -0.682563335260E+01    0.16502E-07   -0.69271E-08 20978   0.119E-03
   1 F= -.68256334E+01 E0= -.68256334E+01  d E =-.284633E-10

The lowest of them:
P1; a 5.814, b 5.821, c 10.776, α 83.4, β 83.8, γ 76.5
Sc 0.756 0.567 0.637
Sc 0.353 0.163 0.638
Sc 0.405 0.211 0.337
Sc 0.279 0.710 0.428
Sc 0.882 0.068 0.546
Sc 0.808 0.615 0.337
Sb 0.946 0.097 0.265
Sb 0.215 0.680 0.710
H 0.816 0.590 0.127
H 0.319 0.718 0.001
H 0.160 0.530 0.310
H 0.793 0.515 0.847
H 0.296 0.380 0.486
H 0.236 0.044 0.487
H 0.839 0.013 0.911
H 0.819 0.720 0.127
H 0.316 0.764 0.063
H 0.499 0.268 0.127
H 0.663 0.511 0.847
H 0.662 0.909 0.665
H 0.368 0.265 0.127
H 0.343 0.187 0.847
H 0.499 0.868 0.310
H 0.836 0.059 0.973
H 0.339 0.057 0.848
H 0.641 0.273 0.654
H 0.924 0.734 0.487
H 0.571 0.103 0.488
H 0.000 0.248 0.665
H 0.590 0.674 0.486
H 0.520 0.505 0.320
H 0.866 0.398 0.488
Sc has 7 or 8 H at 1.93–2.28 Å; H–H contacts of 0.75–0.76 Å.

The lowest of them:
P1; a 5.700, b 6.620, c 14.936, α 89.8, β 82.0, γ 90.0
Sc 0.312 0.371 0.647
Sc 0.909 0.363 0.847
Sc 0.812 0.628 0.647
Sc 0.409 0.632 0.847
Sc 0.312 0.872 0.649
Sc 0.911 0.854 0.851
Sc 0.812 0.127 0.649
Sc 0.412 0.141 0.851
Sb 0.047 0.332 0.475
Sb 0.547 0.670 0.475
Sb 0.042 0.858 0.478
Sb 0.542 0.144 0.478
H 0.391 0.354 0.262
H 0.085 0.614 0.811
H 0.374 0.634 0.097
H 0.230 0.325 0.780
H 0.238 0.391 0.914
H 0.289 0.589 0.069
H 0.151 0.622 0.634
H 0.945 0.381 0.708
H 0.499 0.395 0.234
H 0.892 0.651 0.264
H 0.585 0.382 0.811
H 0.882 0.355 0.094
H 0.730 0.672 0.780
H 0.737 0.603 0.914
H 0.789 0.403 0.070
H 0.651 0.378 0.634
H 0.445 0.617 0.708
H 0.985 0.618 0.227
H 0.493 0.915 0.225
H 0.059 0.112 0.886
H 0.260 0.040 0.042
H 0.280 0.889 0.789
H 0.163 0.790 0.925
H 0.328 0.135 0.047
H 0.145 0.123 0.654
H 0.970 0.867 0.709
H 0.402 0.856 0.255
H 0.995 0.085 0.227
H 0.558 0.882 0.886
H 0.761 0.950 0.042
H 0.781 0.108 0.789
H 0.663 0.203 0.925
H 0.828 0.854 0.047
H 0.645 0.876 0.654
H 0.470 0.132 0.709
H 0.908 0.151 0.255
Sc has 7 or 9 H at 1.89–2.25 Å; H–H contacts of 0.74–0.75 Å.

The lowest states of the two searches for Sc4SbH15, in the potential:
group  atoms  Å³/atom  meV/atom
P1        40    10.20       0.0
P1        40    10.03       0.5
P1        40    10.82       2.5
P1        40     9.99       3.3
P1        40    10.25       3.7
P1        40     8.90      12.8
P1        40    10.81      23.9
P1        40    10.66      24.0
P1        40    10.78      24.0
P1        40    10.82      24.4
P1        40    10.74      24.5
P1        40    10.86      25.2

The lowest of them:
P1; a 5.692, b 6.603, c 10.912, α 94.9, β 93.1, γ 90.0
Sc 0.110 0.021 0.849
Sc 0.746 0.996 0.569
Sc 0.616 0.796 0.840
Sc 0.259 0.753 0.567
Sc 0.116 0.531 0.840
Sc 0.747 0.495 0.566
Sc 0.616 0.308 0.850
Sc 0.261 0.251 0.577
Sb 0.090 0.994 0.342
Sb 0.084 0.431 0.337
H 0.761 0.043 0.762
H 0.246 0.263 0.763
H 0.838 0.973 0.948
H 0.628 0.329 0.079
H 0.713 0.242 0.071
H 0.422 0.003 0.599
H 0.920 0.742 0.528
H 0.078 0.998 0.649
H 0.300 0.811 0.750
H 0.558 0.752 0.472
H 0.790 0.996 0.368
H 0.623 0.752 0.658
H 0.154 0.057 0.063
H 0.212 0.154 0.049
H 0.455 0.054 0.888
H 0.105 0.523 0.649
H 0.450 0.539 0.796
H 0.808 0.478 0.749
H 0.495 0.720 0.172
H 0.626 0.727 0.173
H 0.418 0.500 0.557
H 0.920 0.249 0.574
H 0.958 0.288 0.894
H 0.341 0.389 0.948
H 0.564 0.225 0.478
H 0.783 0.435 0.361
H 0.582 0.274 0.664
H 0.778 0.573 0.933
H 0.946 0.774 0.795
H 0.271 0.781 0.933
Sc has 8 to 10 H at 1.87–2.27 Å; Sb has 1 H at 1.75 Å; H–H contacts of 0.75–0.76 Å.

The lowest states of the two searches for ScSbH6, in the potential:
group  atoms  Å³/atom  meV/atom
P1        64    15.03       0.0
P1        64    14.96       0.3
P1        32    13.89       1.2
P1        32    14.46       1.6
P1        32    14.54       1.7
P1        64    14.32       2.1
P1        64    14.72       2.3
P1        32    14.81       2.6
P1        48    14.76       3.6
P1        16    15.66      13.5
P1        32    15.64      13.5
P1        64    15.30      17.3

The lowest of them:
P1; a 4.890, b 9.698, c 20.430, α 90.2, β 96.8, γ 90.0
Sc 0.787 0.161 0.266
Sc 0.343 0.150 0.377
Sc 0.287 0.400 0.266
Sc 0.843 0.413 0.377
Sc 0.777 0.649 0.245
Sc 0.332 0.662 0.356
Sc 0.277 0.912 0.245
Sc 0.833 0.901 0.356
Sb 0.735 0.382 0.162
Sb 0.878 0.135 0.449
Sb 0.236 0.179 0.162
Sb 0.379 0.429 0.449
Sb 0.741 0.927 0.173
Sb 0.884 0.681 0.459
Sb 0.242 0.633 0.173
Sb 0.384 0.884 0.459
H 0.495 0.183 0.611
H 0.027 0.425 0.825
H 0.041 0.180 0.693
H 0.151 0.170 0.904
H 0.541 0.031 0.311
H 0.717 0.172 0.022
H 0.618 0.123 0.004
H 0.079 0.031 0.311
H 0.078 0.131 0.928
H 0.973 0.142 0.719
H 0.096 0.386 0.800
H 0.404 0.139 0.588
H 0.926 0.422 0.611
H 0.607 0.174 0.824
H 0.465 0.423 0.694
H 0.562 0.427 0.904
H 0.064 0.281 0.319
H 0.115 0.438 0.023
H 0.194 0.392 0.002
H 0.564 0.281 0.319
H 0.658 0.388 0.927
H 0.557 0.382 0.719
H 0.515 0.136 0.799
H 0.992 0.378 0.587
H 0.500 0.668 0.618
H 0.026 0.925 0.822
H 0.041 0.670 0.694
H 0.149 0.682 0.903
H 0.579 0.531 0.311
H 0.719 0.683 0.034
H 0.626 0.641 0.011
H 0.041 0.531 0.311
H 0.081 0.642 0.928
H 0.969 0.630 0.718
H 0.094 0.886 0.797
H 0.403 0.621 0.598
H 0.928 0.935 0.620
H 0.608 0.675 0.822
H 0.462 0.926 0.694
H 0.565 0.921 0.903
H 0.056 0.781 0.303
H 0.128 0.924 0.034
H 0.195 0.879 0.011
H 0.556 0.781 0.303
H 0.657 0.882 0.928
H 0.558 0.887 0.718
H 0.512 0.636 0.798
H 0.004 0.888 0.600
Sc has 4 H at 2.00–2.12 Å; H–H contacts of 0.74 Å.

The lowest states of the two searches for Sc3Sb2H15, in the potential:
group  atoms  Å³/atom  meV/atom
P1        40    12.96       0.0
P1        40    13.18       0.4
P1        40    13.25       1.6
P1        40    13.36       4.4
P1        40    13.27       4.5
P1        40    12.70       4.7
P1        40    14.44       9.7
P1        40    13.81      10.9
P1        40    13.77      14.3
P1        40    13.95      14.3
P1        40    14.44      14.5
P1        40    14.42      14.5

The lowest of them:
P1; a 3.191, b 8.352, c 19.540, α 84.6, β 89.3, γ 90.0
Sc 0.651 0.698 0.370
Sc 0.131 0.807 0.631
Sc 0.638 0.088 0.539
Sc 0.144 0.416 0.462
Sc 0.149 0.034 0.388
Sc 0.632 0.470 0.613
Sb 0.160 0.833 0.241
Sb 0.621 0.671 0.760
Sb 0.128 0.176 0.667
Sb 0.654 0.328 0.334
H 0.110 0.099 0.988
H 0.550 0.396 0.010
H 0.730 0.158 0.128
H 0.160 0.284 0.856
H 0.158 0.026 0.269
H 0.624 0.478 0.732
H 0.226 0.046 0.014
H 0.664 0.459 0.988
H 0.652 0.936 0.353
H 0.130 0.569 0.648
H 0.642 0.780 0.083
H 0.125 0.769 0.949
H 0.632 0.934 0.619
H 0.150 0.570 0.382
H 0.644 0.563 0.461
H 0.138 0.941 0.540
H 0.581 0.215 0.142
H 0.020 0.345 0.870
H 0.635 0.704 0.586
H 0.147 0.800 0.415
H 0.143 0.172 0.479
H 0.639 0.333 0.522
H 0.654 0.735 0.052
H 0.126 0.723 0.918
H 0.202 0.509 0.142
H 0.574 0.993 0.861
H 0.653 0.038 0.829
H 0.099 0.468 0.173
H 0.644 0.997 0.451
H 0.137 0.507 0.550
Sc has 6 or 7 H at 1.92–2.34 Å; Sb has 0 or 1 H at 1.75 Å; H–H contacts of 0.74 Å.

The lowest states of the two searches for Sc5Sb3H24, in the potential:
group  atoms  Å³/atom  meV/atom
P1        64    13.19       0.0
P1        64    12.58       0.4
P1        64    13.51       1.8
P1        64    13.35       2.3
P1        64    13.15       3.4
P1        64    13.02       7.3
P1        64    12.96      15.1
P1        64    12.71      16.8
P1        64    12.84      16.9
P1        64    13.09      17.0
P1        64    12.82      17.8
P1        64    12.76      20.8

The lowest of them:
P1; a 5.519, b 5.683, c 30.788, α 92.0, β 91.6, γ 118.8
Sc 0.989 0.458 0.961
Sc 0.610 0.776 0.006
Sc 0.159 0.819 0.070
Sc 0.461 0.446 0.118
Sc 0.083 0.726 0.170
Sc 0.799 0.111 0.119
Sc 0.403 0.392 0.869
Sc 0.217 0.065 0.963
Sc 0.721 0.035 0.870
Sc 0.891 0.534 0.794
Sb 0.476 0.691 0.784
Sb 0.163 0.262 0.201
Sb 0.044 0.120 0.786
Sb 0.621 0.807 0.202
Sb 0.639 0.299 0.038
Sb 0.085 0.746 0.880
H 0.769 0.611 0.411
H 0.911 0.100 0.461
H 0.230 0.684 0.474
H 0.323 0.955 0.373
H 0.290 0.822 0.484
H 0.332 0.947 0.397
H 0.659 0.480 0.402
H 0.930 0.155 0.439
H 0.407 0.685 0.582
H 0.014 0.050 0.561
H 0.633 0.393 0.496
H 0.749 0.296 0.611
H 0.353 0.806 0.962
H 0.332 0.444 0.973
H 0.874 0.083 0.972
H 0.083 0.244 0.914
H 0.012 0.945 0.023
H 0.123 0.154 0.086
H 0.126 0.527 0.114
H 0.214 0.626 0.021
H 0.743 0.390 0.150
H 0.382 0.022 0.124
H 0.526 0.776 0.077
H 0.876 0.768 0.116
H 0.595 0.251 0.922
H 0.606 0.253 0.834
H 0.569 0.722 0.903
H 0.859 0.720 0.965
H 0.262 0.623 0.572
H 0.990 0.934 0.546
H 0.536 0.409 0.511
H 0.652 0.283 0.592
H 0.422 0.044 0.674
H 0.844 0.803 0.645
H 0.410 0.992 0.696
H 0.770 0.840 0.662
H 0.055 0.731 0.289
H 0.687 0.849 0.313
H 0.669 0.790 0.334
H 0.206 0.787 0.286
H 0.661 0.287 0.306
H 0.148 0.428 0.359
H 0.108 0.288 0.352
H 0.559 0.285 0.290
H 0.831 0.559 0.722
H 0.232 0.459 0.659
H 0.926 0.495 0.722
H 0.197 0.352 0.674
Sc has 3 to 7 H at 1.90–2.28 Å; H–H contacts of 0.74–0.76 Å.
